# The defects' optical transitions: VCo5F20, polymorph S9

The nominal charges in VCo5F20 are V +5, Co +3 and F -1.

Light moves an electron faster than the atoms can follow. So a defect absorbs at its level's distance from a band plus the energy by which its new charge then relaxes, and emits at that distance less the relaxation of its old one. Each of those relaxation energies needs one charge calculated with the atoms where the other charge had left them.

The supercell of 104 atoms, the settings of VASP's r²SCAN+rVV10+U, the formation energy and the crystal's chemical potentials are those of the native point defects. There the perfect cell's energy was −759.2372 eV, and the band edges gave E_v = −1.416 eV and a gap of 2.26 eV.

In such a cell the atoms screen the old charge q′, and only the electrons screen the new one, q. A unit charge's images cost 0.6794 eV with the electronic permittivity (as DFT gave it for the dielectric response, with principal values of 2.74, 2.80 and 2.95) and 0.2424 eV with the static one, so the relaxed atoms hold a charge p = −q′(1 − 0.2424/0.6794). After Gake, Kumagai, Freysoldt and Oba, the correction is then the old charge's own, less 0.6794(q′ + p)², plus 0.6794(q + p)², less (q + p)C + (q − q′)C′. C is the constant by which the sudden change of potential at the far atoms differs from a point charge's, and C′ is the old charge's such constant, from its table. That point charge is put on the atom with the largest share of the orbital, if that is over a quarter, and otherwise on the defect. A transition's error bar has those two constants' scatter and the two states' change with k. Levels in the gap were taken with common defects first. The list needn't be complete, and some of its defects may be rare.

## The V-on-Co antisite (+2/+1)

Among the native defects, the two relaxed states gave these values.

| State | E_defect − E_perfect (eV) | Far atoms' constant (V) | E_corr (eV) | E_f against the pure elements, at E_F = 0 (eV) |
|---|---|---|---|---|
| V-on-Co antisite at +2 | −8.171 | 0.069 | 0.831 | −6.75 |
| V-on-Co antisite at +1 | −8.021 | 0.040 | 0.202 | −5.81 |

At charge +2, with the atoms of charge +1, VASP ended with these iterations and levels, in eV.

```
       N       E                     dE             d eps       ncg     rms          rms(c)
...
DAV:  39    -0.766758278551E+03   -0.23973E-02   -0.48280E-03  1904   0.231E-01    0.168E-01
DAV:  40    -0.766764240077E+03   -0.59615E-02   -0.41720E-02  2640   0.701E-01    0.180E-01
DAV:  41    -0.766768202479E+03   -0.39624E-02   -0.24265E-02  2408   0.501E-01    0.169E-01
DAV:  42    -0.766770454946E+03   -0.22525E-02   -0.91267E-03  2048   0.253E-01    0.161E-01
DAV:  43    -0.766771135702E+03   -0.68076E-03   -0.18508E-03  1592   0.991E-02    0.168E-01
DAV:  44    -0.766771247376E+03   -0.11167E-03   -0.13129E-04   968   0.370E-02
   1 F= -.76677125E+03 E0= -.76677125E+03  d E =-.605019E-42  mag=   -19.9970

  free  energy   TOTEN  =      -766.77124738 eV
  energy  without entropy=     -766.77124738  energy(sigma->0) =     -766.77124738

 spin component 1
 k-point     1 :       0.1880   -0.1470    0.2920
  band No.  band energies     occupation
    377      -1.7847      1.00000
    378      -1.7633      1.00000
    379      -1.7406      1.00000
    380      -1.6951      1.00000
    381      -1.6405      1.00000
    382      -1.5799      1.00000
    383      -1.0213      0.00000
    384      -0.7228      0.00000
    385      -0.6668      0.00000
    386       0.8689      0.00000
    387       0.9375      0.00000
    388       0.9621      0.00000
 spin component 2
 k-point     1 :       0.1880   -0.1470    0.2920
  band No.  band energies     occupation
    397      -1.7062      1.00000
    398      -1.7010      1.00000
    399      -1.6748      1.00000
    400      -1.6315      1.00000
    401      -1.6024      1.00000
    402      -1.5434      1.00000
    403      -1.0002      0.00000
    404      -0.7166      0.00000
    405      -0.6750      0.00000
    406       1.0761      0.00000
    407       1.0999      0.00000
    408       1.1160      0.00000
```

This single point took 12 min of wall time on 16 CPU cores. Its potentials at the atoms were these, and are compared with those of the old charge's relaxed cell. Its atoms are F 1 to 80, V 81 to 85 and Co 86 to 104.

```
       1 -83.2628       2 -83.1096       3 -82.4191       4 -82.4837       5 -82.9049
       6 -82.8346       7 -82.6023       8 -82.4866       9 -83.3108      10 -82.7680
      11 -83.0040      12 -82.9647      13 -82.3208      14 -81.8957      15 -82.1792
      16 -82.6187      17 -82.2477      18 -82.8387      19 -82.1123      20 -82.6796
      21 -83.3289      22 -84.7134      23 -83.0135      24 -82.5727      25 -82.8766
      26 -82.8912      27 -82.7074      28 -82.5973      29 -83.3348      30 -82.8151
      31 -83.0415      32 -84.6445      33 -83.0627      34 -81.9696      35 -82.9852
      36 -82.5162      37 -82.1876      38 -82.9692      39 -85.1722      40 -82.7255
      41 -83.2068      42 -82.3648      43 -83.0948      44 -82.4731      45 -83.0325
      46 -82.9455      47 -82.6379      48 -82.3174      49 -83.3644      50 -82.7603
      51 -82.9621      52 -82.2308      53 -82.9722      54 -81.9753      55 -82.1483
      56 -82.5479      57 -82.5256      58 -82.9752      59 -81.8532      60 -82.6526
      61 -83.2782      62 -82.9825      63 -84.7029      64 -82.5136      65 -84.3285
      66 -83.0219      67 -82.2708      68 -82.4023      69 -83.3596      70 -82.8226
      71 -83.0310      72 -83.0302      73 -84.5903      74 -81.9701      75 -82.4107
      76 -82.5662      77 -82.8732      78 -82.6589      79 -81.9127      80 -82.7848
      81 -60.5829      82 -60.6212      83 -62.6625      84 -60.5940      85 -60.6614
      86 -95.3493      87 -95.8423      88 -95.4339      89 -95.2311      90 -94.9924
      91 -95.4747      92 -95.8165      93 -95.7313      94 -95.0125      95 -95.4578
      96 -95.7759      97 -95.3007      98 -94.9143      99 -94.9913     100 -95.3128
     101 -95.8427     102 -95.3607     103 -94.9594     104 -94.9083
```

Here p = −0.643, and C = 0.061 V with a scatter of 0.060 V, so the correction is 0.202 − 0.6794 × (0.357)² + 0.6794 × (1.357)² − (1.357)(0.061) − (+1)(0.040) = +1.244 eV. Charge +2 then relaxes by (−766.7713 + (1.244)) − (−767.4081 + (0.831)) = 1.05 eV.

At charge +1, with the atoms of charge +2, VASP ended with these iterations and levels, in eV.

```
       N       E                     dE             d eps       ncg     rms          rms(c)
DAV:   1    -0.766769178288E+03   -0.76677E+03   -0.28438E-02  1448   0.428E-01    0.407E+00
DAV:   2    -0.766761895544E+03    0.72827E-02   -0.19212E-02  1136   0.214E-01    0.147E+00
DAV:   3    -0.766763173301E+03   -0.12778E-02   -0.27811E-03  1008   0.143E-01
   1 F= -.76676317E+03 E0= -.76675898E+03  d E =-.837782E-02  mag=   -19.0000

  free  energy   TOTEN  =      -766.76317330 eV
  energy  without entropy=     -766.75479548  energy(sigma->0) =     -766.75898439

 spin component 1
 k-point     1 :       0.1880   -0.1470    0.2920
  band No.  band energies     occupation
    378      -1.8983      1.00000
    379      -1.8348      1.00000
    380      -1.7762      1.00000
    381      -1.7347      1.00000
    382      -1.6125      1.00000
    383       0.8986      0.78356
    384       0.9209      0.21409
    385       0.9503      0.00206
    386       0.9588      0.00026
    387       0.9667      0.00003
    388       0.9745      0.00000
    389       1.1078      0.00000
 spin component 2
 k-point     1 :       0.1880   -0.1470    0.2920
  band No.  band energies     occupation
    397      -1.8790      1.00000
    398      -1.8525      1.00000
    399      -1.8114      1.00000
    400      -1.8066      1.00000
    401      -1.7975      1.00000
    402      -1.7078      1.00000
    403       1.1281      0.00000
    404       1.1458      0.00000
    405       1.1647      0.00000
    406       1.1760      0.00000
    407       1.2000      0.00000
    408       1.2076      0.00000
```

This single point took 152 min of wall time on 16 CPU cores. Its potentials at the atoms were these, and are compared with those of the old charge's relaxed cell. Its atoms are F 1 to 80, V 81 to 85 and Co 86 to 104.

```
       1 -82.9716       2 -82.8387       3 -82.4612       4 -82.6541       5 -83.1058
       6 -83.1872       7 -82.8795       8 -82.5714       9 -83.3374      10 -82.8300
      11 -83.2873      12 -82.8310      13 -82.4010      14 -82.2476      15 -82.3988
      16 -82.8846      17 -82.5719      18 -82.7777      19 -82.0913      20 -82.7753
      21 -82.9997      22 -82.9429      23 -82.9043      24 -82.5943      25 -83.0672
      26 -83.1911      27 -82.9591      28 -82.5041      29 -83.3858      30 -82.9109
      31 -83.3009      32 -82.7925      33 -82.7236      34 -82.3310      35 -82.8275
      36 -82.6855      37 -82.5420      38 -82.8987      39 -83.0167      40 -82.7183
      41 -83.0604      42 -82.4143      43 -82.8465      44 -82.6872      45 -83.0819
      46 -83.1861      47 -83.0014      48 -82.6225      49 -83.2805      50 -82.8666
      51 -83.2163      52 -82.3805      53 -82.8391      54 -82.2780      55 -82.4265
      56 -82.9777      57 -82.8838      58 -82.8772      59 -81.8999      60 -82.7346
      61 -83.1042      62 -82.8897      63 -82.9570      64 -82.7184      65 -82.7888
      66 -83.1230      67 -82.5075      68 -82.6626      69 -83.3301      70 -82.9173
      71 -83.2590      72 -82.7450      73 -82.9414      74 -82.2337      75 -82.7566
      76 -82.9693      77 -82.9622      78 -82.3604      79 -81.9019      80 -82.6719
      81 -60.5452      82 -60.5478      83 -59.5692      84 -60.5534      85 -60.6318
      86 -95.5266      87 -95.4438      88 -95.3682      89 -95.1682      90 -95.2445
      91 -95.6435      92 -95.4962      93 -95.5686      94 -95.2153      95 -95.6780
      96 -95.4230      97 -95.5973      98 -94.9257      99 -95.3298     100 -95.5280
     101 -95.4222     102 -95.6691     103 -94.9324     104 -95.2427
```

Here p = −1.286, and C = −0.374 V with a scatter of 0.461 V, so the correction is 0.831 − 0.6794 × (0.714)² + 0.6794 × (−0.286)² − (−0.286)(−0.374) − (−1)(0.069) = +0.503 eV. Charge +1 then relaxes by (−766.7590 + (0.503)) − (−767.2587 + (0.202)) = 0.80 eV. At these atoms the electron is spread widely enough to count as a band's, so the defect's own relaxation energy may be larger than this.

The level is the difference of the two formation energies, −5.81 − (−6.75) = 0.94 eV above the valence band. A carrier spread out at the other charge's atoms, so the marked energies may be only bounds, with no band shape.

| The carrier comes from or goes to the | Zero-phonon line (eV) | Absorption (eV) | Emission (eV) | Width at 300 K (eV) |
|---|---|---|---|---|
| conduction band | 2.26 − 0.94 = 1.33 | 1.33 + 1.05 = 2.38 ± 0.15 | 1.33 − 0.80 = 0.53 ± 0.20 or less |  |
| valence band | 0.94 | 0.94 + 0.80 = 1.74 ± 0.20 or more | 0.94 − 1.05 = −0.11 ± 0.15 (so no light) |  |

## Limits

Only two points fix each parabola, so a large change of structure is described roughly. No transition's strength was calculated, nor the rate at which it would pass without light, so these are where bands would lie and not how bright they would be. An absorption above the gap would be hidden by the crystal's own. The error bars leave out the cell's size and the functional.
